# A search for the whole electrode reaction for F1-1: Ca3Cr2Ga2O3F18

Its self-consistent runs, the preliminary ones and those for corrections included. Energies and band edges depend on the cutoff and k-points, and different programs and functionals share no zero
| Program | Functional | Cutoff (eV) | Cell | Å³/atom | k-points | Energy (eV) | Pressure (GPa) | Largest force (eV/Å) |
| --- | --- | --- | --- | --- | --- | --- | --- | --- |
| VASP | r2scan+rvv10 (spin) | 500 | O8 | 12.975 | 12 | −45.84282 |  | 0.6843 |
| VASP | r2scan+rvv10 (spin) | 600 | O8 | 16.454 | 12 | −46.56325 | 0.070 | 0.0352 |
| VASP | r2scan+rvv10 (spin) | 600 | O8 | 16.393 | 9 | −46.56359 | 0.007 | 0.0042 |
| VASP | r2scan+rvv10 | 500 | O8 | 16.393 | 9 | −40.87265 |  | 0.2181 |
| VASP | r2scan+rvv10 (spin) | 500 | O8 | 16.393 | 9 | −46.54343 |  | 0.1065 |
| VASP | r2scan+rvv10 (spin) | 500 | O8 | 16.393 | 9 | −46.54144 |  | 0.0978 |
| VASP | r2scan+rvv10 (spin) | 500 | O16 | 16.393 | 9 | −93.06972 |  | 0.0945 |
| VASP | r2scan+rvv10 (spin) | 500 | O16 | 16.393 | 10 | −93.08538 |  | 0.0902 |
| VASP | r2scan+rvv10 (spin) | 600 | O8 | 16.393 | 26 | −46.56325 | −0.108 | 0.0045 |
| VASP | r2scan+rvv10 (spin) | 500 | O8 | 12.975 | 24 | −45.84319 |  | 0.6848 |
| VASP | r2scan+rvv10 (spin) | 500 | O8 | 12.975 | 24 | −46.15198 |  | 0.6853 |
| VASP | r2scan+rvv10 (spin) | 500 | O16 | 12.975 | 22 | −92.15458 |  | 0.7489 |
| VASP | r2scan+rvv10 (spin) | 500 | Ca1F2 | 13.533 | 10 | −30.16720 |  | 0.0000 |
| VASP | r2scan+rvv10 | 600 | Ca1F2 | 13.219 | 8 | −30.17696 | 0.033 | 0.0000 |
| VASP | r2scan+rvv10 | 600 | Ca1F2 | 13.219 | 29 | −30.17706 | 0.017 | 0.0000 |
| VASP | r2scan+rvv10 (spin) | 500 | Cr2F6 | 11.575 | 13 | −74.85068 |  | 0.0177 |
| VASP | r2scan+rvv10 (spin) | 600 | Cr2F6 | 11.191 | 10 | −74.88554 | 0.050 | 0.0009 |
| VASP | r2scan+rvv10 | 500 | Cr2F6 | 11.191 | 13 | −69.35728 |  | 0.3524 |
| VASP | r2scan+rvv10 (spin) | 500 | Cr2F6 | 11.191 | 13 | −74.86256 |  | 0.0130 |
| VASP | r2scan+rvv10 (spin) | 500 | Cr2F6 | 11.191 | 13 | −74.87899 |  | 0.0299 |
| VASP | r2scan+rvv10 (spin) | 500 | Cr4F12 | 11.191 | 16 | −149.72377 |  | 0.0511 |
| VASP | r2scan+rvv10 (spin) | 500 | Cr4F12 | 11.191 | 8 | −149.74212 |  | 0.0529 |
| VASP | r2scan+rvv10 (spin) | 600 | Cr2F6 | 11.191 | 32 | −74.90260 | −0.346 | 0.0463 |
| VASP | r2scan+rvv10 (spin) | 500 | Ga2F6 | 11.514 | 13 | −62.15331 |  | 0.0477 |
| VASP | r2scan+rvv10 | 600 | Ga2F6 | 11.168 | 10 | −62.16987 | −0.005 | 0.0019 |
| VASP | r2scan+rvv10 | 600 | Ga2F6 | 11.168 | 32 | −62.17049 | −0.066 | 0.0021 |
| VASP | r2scan+rvv10 (spin) | 500 | Cr1Ga1F6 | 11.720 | 14 | −68.48289 |  | 0.0373 |
| VASP | r2scan+rvv10 (spin) | 600 | Cr1Ga1F6 | 11.231 | 10 | −68.51746 | 0.033 | 0.0044 |
| VASP | r2scan+rvv10 | 500 | Cr1Ga1F6 | 11.231 | 14 | −65.20438 |  | 0.1986 |
| VASP | r2scan+rvv10 (spin) | 500 | Cr1Ga1F6 | 11.231 | 14 | −68.50697 |  | 0.0247 |
| VASP | r2scan+rvv10 (spin) | 500 | Cr2Ga2F12 | 11.231 | 20 | −137.00609 |  | 0.0260 |
| VASP | r2scan+rvv10 (spin) | 500 | Cr2Ga2F12 | 11.231 | 8 | −137.01563 |  | 0.0241 |
| VASP | r2scan+rvv10 (spin) | 600 | Cr1Ga1F6 | 11.231 | 40 | −68.51785 | 0.008 | 0.0042 |
| VASP | r2scan+rvv10 (spin) | 500 | Ca8Ga4F28 | 13.322 | 6 | −365.58950 |  | 0.0827 |
| VASP | r2scan+rvv10 | 600 | Ca8Ga4F28 | 13.079 | 5 | −365.60674 | 0.004 | 0.0111 |
| VASP | r2scan+rvv10 | 600 | Ca8Ga4F28 | 13.079 | 16 | −365.60747 | 0.286 | 0.0108 |
| VASP | r2scan+rvv10 (spin) | 500 | F10Ga2Ca2 | 13.972 | 12 | −122.42383 |  | 0.0773 |
| VASP | r2scan+rvv10 | 600 | F10Ga2Ca2 | 13.834 | 8 | −122.39071 | −0.039 | 0.0058 |
| VASP | r2scan+rvv10 | 600 | F10Ga2Ca2 | 13.834 | 33 | −122.39083 | −0.039 | 0.0057 |
| VASP | r2scan+rvv10 (spin) | 500 | Ca1O1 | 13.799 | 16 | −24.02246 |  | 0.0000 |
| VASP | r2scan+rvv10 | 600 | Ca1O1 | 13.624 | 10 | −24.03012 | 0.025 | 0.0000 |
| VASP | r2scan+rvv10 | 600 | Ca1O1 | 13.624 | 35 | −24.03063 | 0.027 | 0.0000 |
| VASP | r2scan+rvv10 (spin) | 500 | Li1F1 | 8.176 | 20 | −13.27824 |  | 0.0000 |
| VASP | r2scan+rvv10 | 600 | Li1F1 | 7.865 | 16 | −13.28396 | 0.098 | 0.0000 |
| VASP | r2scan+rvv10 | 600 | Li1F1 | 7.865 | 56 | −13.28395 | −0.220 | 0.0000 |
| VASP | r2scan+rvv10 (spin) | 500 | Li4Ga2 | 15.294 | 16 | −40.03833 |  | 0.0883 |
| VASP | r2scan+rvv10 | 600 | Li4Ga2 | 15.144 | 24 | −40.16641 | 0.007 | 0.0236 |
| VASP | r2scan+rvv10 | 600 | Li4Ga2 | 15.144 | 92 | −40.10972 | 0.036 | 0.0503 |
| VASP | r2scan+rvv10 (spin) | 500 | Cr1 | 11.287 | 29 | −16.23287 |  | 0.0000 |
| VASP | r2scan+rvv10 | 600 | Cr1 | 11.220 | 72 | −16.24287 | 0.276 | 0.0000 |
| VASP | r2scan+rvv10 (spin) | 500 | Cr1 | 11.220 | 145 | −16.23006 |  | 0.0000 |
| VASP | r2scan+rvv10 | 500 | Cr1 | 11.220 | 145 | −16.23006 |  | 0.0000 |
| VASP | r2scan+rvv10 (spin) | 500 | Cr2 | 11.220 | 85 | −32.76103 |  | 0.0000 |
| VASP | r2scan+rvv10 (spin) | 500 | Cr2 | 11.220 | 333 | −32.45918 |  | 0.0000 |
| VASP | r2scan+rvv10 (spin) | 500 | Cr4 | 11.220 | 45 | −64.91827 |  | 0.0000 |
| VASP | r2scan+rvv10 (spin) | 500 | Cr4 | 11.220 | 115 | −64.92088 |  | 0.0002 |
| VASP | r2scan+rvv10 (spin) | 500 | Cr1 | 12.804 | 120 | −16.06865 |  | 0.0000 |
| VASP | r2scan+rvv10 (spin) | 500 | Cr2 | 12.804 | 70 | −32.92302 |  | 0.0000 |
| VASP | r2scan+rvv10 (spin) | 500 | Cr1 | 12.804 | 125 | −16.07335 |  | 0.0000 |
| VASP | r2scan+rvv10 (spin) | 600 | Cr2 | 12.816 | 44 | −32.94924 | −0.130 | 0.0000 |
| VASP | r2scan+rvv10 (spin) | 600 | Cr2 | 12.816 | 168 | −32.94985 | −0.245 | 0.0000 |
| VASP | r2scan+rvv10 (spin) | 500 | Cr1 | 12.816 | 120 | −16.06650 |  | 0.0000 |
| VASP | r2scan+rvv10 (spin) | 500 | Cr2 | 12.816 | 70 | −32.92279 |  | 0.0000 |
| VASP | r2scan+rvv10 (spin) | 500 | Cr1 | 12.816 | 125 | −16.07122 |  | 0.0000 |
| VASP | r2scan+rvv10 (spin) | 500 | Cr2 | 12.816 | 333 | −32.14681 |  | 0.0000 |
| VASP | r2scan+rvv10 (spin) | 500 | Cr1 | 12.816 | 145 | −16.07361 |  | 0.0000 |
